# Excerpts of the magnetic runs: Zn5Fe5Co5Br24O3 (part 1 of 4)

The nominal charges in Zn5Fe5Co5Br24O3 are Zn +2, Fe +2, Co +2, Br -1 and O -2.

Starting structure, polymorph F2 (state F2-983), as r²SCAN+rVV10 relaxed it
atoms  volume (Å³ an atom)
42     23.742

Our DFT code, linear response in r²SCAN+U, polymorph F2, in a first state, with U in = Co 4.0 eV, Fe 4.0 eV, cell repeated 2×1×1
Crystal: 84 atoms, lattice volume = 1994.299 Å³
Fe (atom 3 and its equivalents): n₀ = 6.2545, χ₀ = -0.0796 eV⁻¹, χ = -0.0630 eV⁻¹, U = 3.307 eV
Fe (atom 4 and its equivalents): n₀ = 6.2116, χ₀ = -0.1023 eV⁻¹, χ = -0.0710 eV⁻¹, U = 4.268 eV
Fe (atom 5 and its equivalents): n₀ = 6.2568, χ₀ = -0.0795 eV⁻¹, χ = -0.0630 eV⁻¹, U = 3.307 eV
Fe (atom 6 and its equivalents): n₀ = 6.2543, χ₀ = -0.0799 eV⁻¹, χ = -0.0631 eV⁻¹, U = 3.327 eV
Fe (atom 7 and its equivalents): n₀ = 6.2544, χ₀ = -0.0800 eV⁻¹, χ = -0.0632 eV⁻¹, U = 3.319 eV
Co (atom 8 and its equivalents): n₀ = 7.2708, χ₀ = -0.0932 eV⁻¹, χ = -0.0684 eV⁻¹, U = 3.882 eV
Co (atom 9 and its equivalents): n₀ = 7.2709, χ₀ = -0.0933 eV⁻¹, χ = -0.0685 eV⁻¹, U = 3.881 eV
Co (atom 10 and its equivalents): n₀ = 7.2703, χ₀ = -0.0938 eV⁻¹, χ = -0.0687 eV⁻¹, U = 3.899 eV
(the other sites' lines are left out, though they count in each element's mean)

Our DFT code, linear response in r²SCAN+U, polymorph F2, in the lowest state of the search below, with U in = Co 3.98 eV, Fe 3.51 eV, cell repeated 2×1×1
Crystal: 84 atoms, lattice volume = 1994.299 Å³
Fe (atom 3 and its equivalents): n₀ = 6.2674, χ₀ = -0.0858 eV⁻¹, χ = -0.0666 eV⁻¹, U = 3.356 eV
Fe (atom 4 and its equivalents): n₀ = 6.2168, χ₀ = -0.1133 eV⁻¹, χ = -0.0761 eV⁻¹, U = 4.271 eV
Fe (atom 5 and its equivalents): n₀ = 6.2696, χ₀ = -0.0854 eV⁻¹, χ = -0.0664 eV⁻¹, U = 3.349 eV
Fe (atom 6 and its equivalents): n₀ = 6.2675, χ₀ = -0.0859 eV⁻¹, χ = -0.0666 eV⁻¹, U = 3.370 eV
Fe (atom 7 and its equivalents): n₀ = 6.2675, χ₀ = -0.0858 eV⁻¹, χ = -0.0666 eV⁻¹, U = 3.357 eV
Co (atom 8 and its equivalents): n₀ = 7.2715, χ₀ = -0.0936 eV⁻¹, χ = -0.0687 eV⁻¹, U = 3.885 eV
Co (atom 9 and its equivalents): n₀ = 7.2715, χ₀ = -0.0937 eV⁻¹, χ = -0.0687 eV⁻¹, U = 3.886 eV
Co (atom 10 and its equivalents): n₀ = 7.2710, χ₀ = -0.0942 eV⁻¹, χ = -0.0689 eV⁻¹, U = 3.902 eV
(the other sites' lines are left out, though they count in each element's mean)



Occupation-matrix control in r²SCAN+U, polymorph F2, Fe with 6 electrons: 9 of 9 starts converged (the shell has 5 high-spin fillings), and the lowest 9 are listed
start                         above lowest (eV an ion)  gap (eV)  moments (μB)
↑ z2 xz yz x2-y2 xy, ↓ z2     0.0000                    2.45      Fe |m| 3.28 to 3.65 Co |m| 2.51 to 2.71
↑ z2 xz yz x2-y2 xy, ↓ x2-y2  0.0003                    2.45      Fe |m| 3.28 to 3.65 Co |m| 2.51 to 2.71
↑ z2 xz yz x2-y2 xy, ↓ xz     0.0010                    2.42      Fe |m| 3.28 to 3.65 Co |m| 2.51 to 2.71
↑ z2 xz yz x2-y2 xy, ↓ xy     0.0029                    2.45      Fe |m| 3.28 to 3.65 Co |m| 2.51 to 2.71
↑ z2 xz yz x2-y2 xy, ↓ yz     0.1435                    1.62      O |m| 0.07 to 0.10 Fe |m| 3.24 to 3.65 Co |m| 2.51 to 2.71
↑ xz yz x2-y2 xy, ↓ yz xy     1.1564                    1.87      Fe |m| 1.83 to 1.94 Co |m| 2.50 to 2.71
↑ xz yz x2-y2 xy, ↓ xz xy     1.1571                    1.95      Fe |m| 1.83 to 1.94 Co |m| 2.50 to 2.71
↑ xz yz xy, ↓ xz yz xy        1.1900                    2.88      Fe |m| 0.00 to 0.07 Co |m| 2.50 to 2.71
↑ yz x2-y2 xy, ↓ yz x2-y2 xy  1.2037                    2.04      Fe |m| 0.00 to 1.93 Co |m| 2.50 to 2.71

Occupation-matrix control in r²SCAN+U, polymorph F2, Co with 7 electrons: 12 of 12 starts converged (the shell has 10 high-spin fillings), and the lowest 10 are listed
start                            above lowest (eV an ion)  gap (eV)  moments (μB)
↑ z2 xz yz x2-y2 xy, ↓ xz xy     0.0000                    2.45      Fe |m| 3.28 to 3.65 Co |m| 2.51 to 2.71
↑ z2 xz yz x2-y2 xy, ↓ xz yz     0.0000                    2.45      Fe |m| 3.28 to 3.65 Co |m| 2.51 to 2.71
↑ z2 xz yz x2-y2 xy, ↓ yz xy     0.0000                    2.45      Fe |m| 3.28 to 3.65 Co |m| 2.51 to 2.71
↑ z2 xz yz x2-y2 xy, ↓ x2-y2 xy  0.0000                    2.45      Fe |m| 3.28 to 3.65 Co |m| 2.51 to 2.71
↑ z2 xz yz x2-y2 xy, ↓ z2 xz     0.0041                    2.45      Fe |m| 3.28 to 3.65 Co |m| 2.51 to 2.71
↑ z2 xz yz x2-y2 xy, ↓ z2 yz     0.0041                    2.45      Fe |m| 3.28 to 3.65 Co |m| 2.51 to 2.71
↑ z2 xz yz x2-y2 xy, ↓ z2 x2-y2  0.0053                    2.45      Fe |m| 3.28 to 3.65 Co |m| 2.51 to 2.71
↑ z2 xz yz x2-y2 xy, ↓ yz x2-y2  0.0080                    2.45      Fe |m| 3.28 to 3.65 Co |m| 2.51 to 2.71
↑ z2 xz yz x2-y2 xy, ↓ z2 xy     0.0124                    2.45      Fe |m| 3.28 to 3.65 Co |m| 2.51 to 2.71
↑ z2 xz yz x2-y2 xy, ↓ xz x2-y2  0.0132                    2.45      Fe |m| 3.28 to 3.65 Co |m| 2.51 to 2.71

U-ramping in r²SCAN+U, polymorph F2
share of U  E (eV)         gap (eV)
0           -133477.22877  0.172
0.1         -133476.42536  0.477
0.2         -133475.66364  0.813
0.4         -133474.2414   1.405
0.6         -133472.93568  1.878
0.8         -133471.73236  2.284
1           -133470.62097  2.473

The routes to the ground state at that U, polymorph F2. Each is named for its start, which the run is free to leave. The fillings tried have the nominal charge's count of electrons, or one within an electron of it. Where none of them beat the state that the search began with, an element's lowest filling is that state's
route                          E (eV)         gap (eV)  moments (μB)
lowest of all                  -133470.70012  2.599     Fe +3.65,+3.20,+3.65,-3.65,+3.65 Co -2.71,-2.71,+2.71,-2.52,-2.50
each element's lowest filling  -133470.62035  2.45      Fe +3.65,+3.28,+3.65,+3.65,+3.65 Co +2.71,+2.71,+2.71,+2.53,+2.51
Our code's search              -133470.70012  2.599     Fe +3.65,+3.20,+3.65,-3.65,+3.65 Co -2.71,-2.71,+2.71,-2.52,-2.50
U-ramping                      -133470.62097  2.473     Fe +3.65,+3.29,+3.65,+3.65,+3.65 Co +2.71,+2.71,+2.71,+2.53,+2.51

Unlike fillings after relaxation of the cell and atoms in r²SCAN+U+D4, polymorph F2. The spin orders are calculated on filling 3
state      atoms  volume (Å³ an atom)  space group  E (eV)         gap (eV)  moments (μB)
filling 1  42     24.469               P1           -133475.52255  2.813     Fe +3.67,+3.35,+3.67,+3.67,+3.67 Co +2.72,+2.72,+2.73,+2.56,+2.55
filling 2  42     24.458               P1           -133475.50552  2.811     Fe +3.67,+3.35,+3.67,+3.67,+3.67 Co +2.72,+2.72,+2.73,+2.56,+2.55
filling 3  42     24.472               P1           -133475.52332  2.818     Fe +3.67,+3.36,+3.67,+3.67,+3.67 Co +2.72,+2.72,+2.73,+2.56,+2.55

The primitive cell to which the supercells and wavevectors below refer, and its spins, polymorph F2
a =   6.4955  -0.0155   0.0121  (Å; length 6.496)
b =  -3.2605   5.6566   0.0040  (Å; length 6.529)
c =  -1.6351  -2.5421  28.0050  (Å; length 28.168)
element  fractional position   moment (μB)
Fe       0.2505 0.0059 0.2747  +3.67
Fe       0.8155 0.0639 0.9758  +3.36
Fe       0.3558 0.4437 0.4990  +3.67
Fe       0.7950 0.5464 0.7236  +3.67
Fe       0.5823 0.6730 0.2747  +3.67
Co       0.0225 0.7773 0.4990  +2.73
Co       0.6889 0.1102 0.4990  +2.73
Co       0.4614 0.8795 0.7235  +2.73
Co       0.4693 0.6716 0.0421  +2.56
Co       0.4588 0.1231 0.0386  +2.55

Collinear spin orders in r²SCAN+U, polymorph F2: the lowest 14 of 34, each against parallel spins in its own supercell (rows of the matrix on the primitive cell)
supercell    spins                 above parallel (meV a primitive cell)  gap (eV)
101/011/002  uuduuddududdduddduud  -56.119                                2.96
100/010/001  uuduuddudd            -55.889                                2.91
100/010/001  udduudduuu            -55.358                                2.91
100/010/001  udduuddduu            -51.246                                2.89
100/010/001  uuuuuuuddd            -49.937                                2.90
100/010/001  uuuduudddd            -47.128                                2.91
200/010/001  duduuddudduduuduuduu  -44.645                                2.89
100/010/001  uududuuudd            -44.269                                2.90
100/010/001  udduuudduu            -43.608                                2.89
100/010/001  uduudddduu            -41.867                                2.90
100/010/001  ududddduuu            -41.574                                2.90
200/010/001  ddudduduuuuuduuuuddd  -41.472                                3.00
101/011/002  duuduuddduudduddduud  -41.168                                2.93
100/010/001  uudddddddu            -33.466                                2.91

The order that is called the lowest from here on, polymorph F2
uuduuddududdduddduud in 101/011/002

Heisenberg fit, E = −Σ J s·s′ over pairs of unit spins within 7.75 Å, polymorph F2: 34 orders, rms energy 33.764 meV, rms miss of an order that is left out 1.392 meV
pair   distance (Å)  pairs a cell  J (meV)  error (meV)
Co–Co  2.99–2.99     1             -3.916   0.185
Co–Co  3.54–3.54     1             -0.535   0.186
Co–Co  3.74–3.77     3             0.875    0.084
Co–Co  5.58–5.68     2             0.095    0.114
Co–Co  6.50–6.65     17            -0.008   0.025
Co–Co  7.49–7.65     5             -0.302   0.051
Co–Fe  3.15–3.20     2             -12.209  0.118
Co–Fe  3.75–3.77     9             0.766    0.033
Co–Fe  4.27–4.33     2             -0.370   0.126
Co–Fe  5.74–5.79     2             -0.049   0.120
Co–Fe  6.12–6.21     2             -0.101   0.123
Co–Fe  6.55–6.66     8             0.016    0.038
Co–Fe  6.86–6.86     1             0.059    0.144
Co–Fe  7.20–7.24     3             0.080    0.071
Co–Fe  7.49–7.65     18            -0.193   0.024
Fe–Fe  3.75–3.77     3             0.424    0.070
Fe–Fe  6.50–6.66     18            -0.032   0.029
Fe–Fe  7.48–7.68     7             -0.162   0.040




Classical Monte Carlo on the fitted couplings, without anisotropy, polymorph F2. The order parameter m is the root of the spins' share in their strongest wavevector, and the other columns are the largest cell's. χ is from the net moment's mean square with nothing subtracted, so in a cell with a net moment it grows with the cell
T (K)  m, 720 spins  m, 1280 spins  m, 2880 spins  C (k_B a spin)  χ (μB/T a spin)  net moment / saturation  wavevector
2      0.669         0.636          0.594          0.99            0.454            0.011                    0 0 0.5
2.48   0.578         0.575          0.561          1.06            0.397            0.011                    0 0 0.5
3.29   0.515         0.464          0.425          1.06            0.361            0.013                    0 0 0.5
4.36   0.403         0.357          0.290          1.19            0.274            0.013                    0 0 0.5
5.39   0.317         0.273          0.205          1.01            0.303            0.015                    0 0 0.5
7.16   0.256         0.209          0.150          1.03            0.313            0.017                    0 0.083 0.5

Peaks in that Monte Carlo, polymorph F2
spins  peak of m's variance (K)  maximum of smoothed C (K)  its height (k_B a spin)
720    4.42                      5.79                       1.15
1280   4.15                      2.48                       1.21
2880   3.56                      3.06                       1.17
peak of m's variance for 8 sets of couplings drawn from the fit's errors, each cooled through half as many temperatures, 720 spins (K): 2.33, 4.15, 4.95, 6.31, 4.62, 4.07, 4.48, 3.36
their standard deviation (K): 1.16
m at the lowest temperature (2 K), from the smallest cell to the largest: 0.669, 0.636, 0.594
the largest cell's strongest wavevector at the 10 temperatures below the peak: 0 0 0.5 at 10
its highest m there: 0.611, too low to establish an order with one wavevector

The lowest order after its own relaxation in r²SCAN+U+D4, polymorph F2. A supercell has its own k-mesh, so this energy doesn't compare with the primitive cell's
state         atoms  volume (Å³ an atom)  space group  E (eV)         gap (eV)  moments (μB)
lowest order  84     24.473               P1           -266951.10684  2.962     Fe |m| 3.34 to 3.67 Co |m| 2.53 to 2.73



Our DFT code, the lowest of the runs with spin–orbit coupling, polymorph F2. Fully relativistic potentials give this energy a zero of its own.
  R²SCAN+U gives a shell that isn't half full too little orbital moment, in an f shell by several times, so its orbital and total
  moments here are unreliable
Magnetization: |M| = 5.9943 μB,  M = (-4.2384, -0.0002, -4.2388) μB
E sigma→0 (E₀):  -266729.068798 eV
--- Hubbard shell moments (per corrected site; Tr N in electrons; μ in μ_B) ---
  shell 0 (Fe): Tr N=6.2545  μ_S=(+2.6353, -0.0002, +2.6357)  μ_L=(+0.0299, -0.0123, +0.0480)  μ=(+2.6652, -0.0125, +2.6836)
  shell 1 (Fe): Tr N=6.2432  μ_S=(+2.6200, -0.0002, +2.6199)  μ_L=(+0.0312, -0.0103, +0.0255)  μ=(+2.6512, -0.0104, +2.6454)
  shell 2 (Fe): Tr N=6.2563  μ_S=(-2.6347, +0.0002, -2.6350)  μ_L=(-0.0291, +0.0133, -0.0472)  μ=(-2.6638, +0.0136, -2.6822)
  shell 3 (Fe): Tr N=6.2530  μ_S=(+2.6367, -0.0000, +2.6368)  μ_L=(+0.0372, -0.0010, +0.0402)  μ=(+2.6740, -0.0010, +2.6769)
  shell 4 (Fe): Tr N=6.2544  μ_S=(+2.6354, -0.0003, +2.6358)  μ_L=(+0.0297, -0.0116, +0.0462)  μ=(+2.6651, -0.0119, +2.6820)
  (the other shells' lines are left out)

Our DFT code, high-frequency dielectric tensor by linear response in HSE06, polymorph F2, and the hybrid's share of exact exchange
  3.875    0.019    0.018
  0.019    3.839   -0.002
  0.018   -0.002    3.279
3 / trace = 3 / 10.993 = 0.273
Our DFT code warned that the k-mesh looks too coarse for this response.

On the structure relaxed in r2SCAN+EpsX+D4, polymorph F2 (84 atoms, P1, 24.05 Å³ an atom). The gaps are between the points of a coarse k-mesh, and so are upper limits
method and order                E (eV)         gap (eV)  net moment (μB)  moments (μB)
r2SCAN+EpsX+D4, lowest order    -266895.92612  4.581     -6.0             Fe |m| 3.36 to 3.68 Co |m| 2.55 to 2.73
r2SCAN+EpsX+D4, parallel spins  -266895.78999  4.409     70.0             Fe |m| 3.37 to 3.68 Co |m| 2.55 to 2.73
HSE06+D4, lowest order          -266397.24157  2.825     -6.0             Fe |m| 3.30 to 3.63 Co |m| 2.49 to 2.67 Br |m| 0.00 to 0.11

The lowest order's own cell after that relaxation, and its moments over 0.3 μB, polymorph F2
a =   3.2061   5.5680   0.0354  (Å; length 6.425)
b =   9.8062  -5.6772   0.0106  (Å; length 11.331)
c =  -4.9312   2.4937 -27.7554  (Å; length 28.300)
element  fractional position   moment (μB)
Fe       0.9889 0.9840 0.7251  +3.68
Fe       0.9522 0.8839 0.0227  +3.36
Fe       0.1492 0.7069 0.5009  -3.67
Fe       0.3075 0.7640 0.2770  +3.68
Fe       0.4887 0.8167 0.7252  +3.68
Co       0.1490 0.3740 0.5009  -2.73
Co       0.1494 0.0398 0.5010  -2.73
Co       0.3073 0.4309 0.2772  +2.73
Co       0.5527 0.8764 0.9582  -2.56
Co       0.2742 0.1487 0.9615  +2.55
Fe       0.4889 0.4840 0.7251  -3.68
Fe       0.4522 0.3839 0.0227  -3.36
Fe       0.6492 0.2069 0.5009  -3.67
Fe       0.8075 0.2640 0.2770  +3.68
Fe       0.9887 0.3167 0.7252  -3.68
Co       0.6490 0.8740 0.5009  -2.73
Co       0.6494 0.5398 0.5010  -2.73
Co       0.8073 0.9309 0.2772  +2.73
Co       0.0527 0.3764 0.9582  +2.56
Co       0.7742 0.6487 0.9615  -2.55

Starting structure, polymorph F3 (state F3-1), as r²SCAN+rVV10 relaxed it
atoms  volume (Å³ an atom)
42     23.585

Our DFT code, linear response in r²SCAN+U, polymorph F3, in a first state, with U in = Co 4.0 eV, Fe 4.0 eV, cell repeated 2×1×1
Crystal: 84 atoms, lattice volume = 1981.103 Å³
Fe (atom 3 and its equivalents): n₀ = 6.2361, χ₀ = -0.0711 eV⁻¹, χ = -0.0564 eV⁻¹, U = 3.679 eV
Fe (atom 4 and its equivalents): n₀ = 6.2567, χ₀ = -0.0791 eV⁻¹, χ = -0.0628 eV⁻¹, U = 3.295 eV
Fe (atom 5 and its equivalents): n₀ = 6.2567, χ₀ = -0.0791 eV⁻¹, χ = -0.0627 eV⁻¹, U = 3.292 eV
Fe (atom 6 and its equivalents): n₀ = 6.2569, χ₀ = -0.0804 eV⁻¹, χ = -0.0634 eV⁻¹, U = 3.342 eV
Fe (atom 7 and its equivalents): n₀ = 6.2504, χ₀ = -0.0780 eV⁻¹, χ = -0.0608 eV⁻¹, U = 3.631 eV
Co (atom 8 and its equivalents): n₀ = 7.2695, χ₀ = -0.0931 eV⁻¹, χ = -0.0684 eV⁻¹, U = 3.881 eV
Co (atom 9 and its equivalents): n₀ = 7.2714, χ₀ = -0.0940 eV⁻¹, χ = -0.0688 eV⁻¹, U = 3.910 eV
Co (atom 10 and its equivalents): n₀ = 7.2748, χ₀ = -0.0939 eV⁻¹, χ = -0.0687 eV⁻¹, U = 3.905 eV
(the other sites' lines are left out, though they count in each element's mean)

Our DFT code, linear response in r²SCAN+U, polymorph F3, in the lowest state of the search below, with U in = Co 3.9 eV, Fe 3.45 eV, cell repeated 2×1×1
Crystal: 84 atoms, lattice volume = 1981.103 Å³
Fe (atom 3 and its equivalents): n₀ = 6.2483, χ₀ = -0.0770 eV⁻¹, χ = -0.0598 eV⁻¹, U = 3.728 eV
Fe (atom 4 and its equivalents): n₀ = 6.2714, χ₀ = -0.0857 eV⁻¹, χ = -0.0666 eV⁻¹, U = 3.340 eV
Fe (atom 5 and its equivalents): n₀ = 6.2712, χ₀ = -0.0857 eV⁻¹, χ = -0.0666 eV⁻¹, U = 3.339 eV
Fe (atom 6 and its equivalents): n₀ = 6.2715, χ₀ = -0.0872 eV⁻¹, χ = -0.0673 eV⁻¹, U = 3.387 eV
Fe (atom 7 and its equivalents): n₀ = 6.2634, χ₀ = -0.0849 eV⁻¹, χ = -0.0641 eV⁻¹, U = 3.811 eV
Co (atom 8 and its equivalents): n₀ = 7.2723, χ₀ = -0.0947 eV⁻¹, χ = -0.0692 eV⁻¹, U = 3.887 eV
Co (atom 9 and its equivalents): n₀ = 7.2743, χ₀ = -0.0955 eV⁻¹, χ = -0.0695 eV⁻¹, U = 3.912 eV
Co (atom 10 and its equivalents): n₀ = 7.2776, χ₀ = -0.0953 eV⁻¹, χ = -0.0694 eV⁻¹, U = 3.907 eV
(the other sites' lines are left out, though they count in each element's mean)



Occupation-matrix control in r²SCAN+U, polymorph F3, Fe with 6 electrons: 9 of 9 starts converged (the shell has 5 high-spin fillings), and the lowest 9 are listed
start                         above lowest (eV an ion)  gap (eV)  moments (μB)
↑ z2 xz yz x2-y2 xy, ↓ z2     0.0000                    2.88      O |m| 0.03 to 0.10 Fe |m| 3.30 to 3.65 Co |m| 2.70 to 2.71
↑ z2 xz yz x2-y2 xy, ↓ xy     0.0001                    2.88      O |m| 0.03 to 0.10 Fe |m| 3.30 to 3.65 Co |m| 2.70 to 2.71
↑ z2 xz yz x2-y2 xy, ↓ yz     0.0010                    2.86      O |m| 0.03 to 0.10 Fe |m| 3.30 to 3.65 Co |m| 2.70 to 2.71
↑ z2 xz yz x2-y2 xy, ↓ x2-y2  0.0014                    2.86      O |m| 0.03 to 0.10 Fe |m| 3.30 to 3.65 Co |m| 2.70 to 2.71
↑ z2 xz yz x2-y2 xy, ↓ xz     0.0619                    2.85      Fe |m| 3.30 to 3.65 Co |m| 2.70 to 2.71
↑ xz yz x2-y2 xy, ↓ yz xy     0.9518                    1.89      Fe |m| 1.76 to 3.30 Co |m| 2.70 to 2.71
↑ xz yz x2-y2 xy, ↓ xz yz     1.2114                    1.90      Fe |m| 1.70 to 1.93 Co |m| 2.70 to 2.71
↑ xz yz x2-y2, ↓ xz yz x2-y2  1.2493                    3.10      Fe |m| 0.00 to 0.02 Co |m| 2.70 to 2.71
↑ xz yz xy, ↓ xz yz xy        1.2519                    3.09      Fe |m| 0.00 to 0.02 Co |m| 2.70 to 2.71

Occupation-matrix control in r²SCAN+U, polymorph F3, Co with 7 electrons: 12 of 12 starts converged (the shell has 10 high-spin fillings), and the lowest 10 are listed
start                            above lowest (eV an ion)  gap (eV)  moments (μB)
↑ z2 xz yz x2-y2 xy, ↓ x2-y2 xy  0.0000                    2.87      O |m| 0.03 to 0.10 Fe |m| 3.30 to 3.65 Co |m| 2.70 to 2.71
↑ z2 xz yz x2-y2 xy, ↓ xz yz     0.1686                    2.42      O |m| 0.03 to 0.10 Fe |m| 3.30 to 3.65 Co |m| 2.68 to 2.69 Br |m| 0.00 to 0.12
↑ z2 xz yz x2-y2 xy, ↓ xz xy     0.1700                    2.42      O |m| 0.03 to 0.10 Fe |m| 3.30 to 3.65 Co |m| 2.68 to 2.69 Br |m| 0.00 to 0.12
↑ z2 xz yz x2-y2 xy, ↓ yz xy     0.1707                    2.40      O |m| 0.03 to 0.10 Fe |m| 3.30 to 3.65 Co |m| 2.68 to 2.68 Br |m| 0.00 to 0.12
↑ z2 xz yz x2-y2 xy, ↓ z2 xy     0.6187                    2.50      O |m| 0.03 to 0.10 Fe |m| 3.30 to 3.65 Co |m| 2.76 to 2.77
↑ z2 xz yz x2-y2 xy, ↓ z2 xz     0.6202                    2.56      O |m| 0.03 to 0.10 Fe |m| 3.30 to 3.65 Co |m| 2.76 to 2.76
↑ z2 xz yz x2-y2 xy, ↓ xz x2-y2  0.6202                    2.56      O |m| 0.03 to 0.10 Fe |m| 3.30 to 3.65 Co |m| 2.76 to 2.76
↑ z2 xz yz x2-y2 xy, ↓ z2 yz     0.6204                    2.48      O |m| 0.03 to 0.10 Fe |m| 3.30 to 3.65 Co |m| 2.76 to 2.77
↑ z2 xz yz x2-y2 xy, ↓ yz x2-y2  0.6204                    2.48      O |m| 0.03 to 0.10 Fe |m| 3.30 to 3.65 Co |m| 2.76 to 2.77
↑ xz yz x2-y2 xy, ↓ xz yz xy     1.2546                    0.49      O |m| 0.03 to 0.10 Fe |m| 3.30 to 3.65 Co |m| 1.20 to 1.20 Br |m| 0.00 to 0.19

U-ramping in r²SCAN+U, polymorph F3
share of U  E (eV)         gap (eV)
0           -133477.38615  0.198
0.1         -133476.65     0.481
0.2         -133475.94964  0.803
0.4         -133474.63219  1.434
0.6         -133473.40825  2.034
0.8         -133472.26749  2.582
1           -133471.20377  2.872

The routes to the ground state at that U, polymorph F3. Each is named for its start, which the run is free to leave. The fillings tried have the nominal charge's count of electrons, or one within an electron of it. Where none of them beat the state that the search began with, an element's lowest filling is that state's
route                          E (eV)         gap (eV)  moments (μB)
lowest of all                  -133471.26087  2.898     Fe +3.30,+3.65,+3.65,-3.65,-3.28 Co +2.71,-2.70,+2.70,+2.70,+2.70
each element's lowest filling  -133471.20535  2.882     O +0.05,+0.10,+0.03 Fe +3.31,+3.65,+3.65,+3.65,+3.30 Co +2.71,+2.71,+2.70,+2.70,+2.70
Our code's search              -133471.26087  2.898     Fe +3.30,+3.65,+3.65,-3.65,-3.28 Co +2.71,-2.70,+2.70,+2.70,+2.70
U-ramping                      -133471.20377  2.872     O +0.05,+0.10,+0.03 Fe +3.31,+3.65,+3.65,+3.65,+3.30 Co +2.71,+2.71,+2.70,+2.70,+2.70

Unlike fillings after relaxation of the cell and atoms in r²SCAN+U+D4, polymorph F3. The spin orders are calculated on filling 2
state      atoms  volume (Å³ an atom)  space group  E (eV)         gap (eV)  moments (μB)
filling 1  42     24.423               P1           -133475.86228  2.929     Fe +3.36,+3.67,+3.67,+3.67,+3.34 Co +2.72,+2.72,+2.72,+2.72,+2.72
filling 2  42     24.434               P1           -133475.8685   2.941     Fe +3.37,+3.67,+3.67,+3.67,+3.34 Co +2.73,+2.72,+2.72,+2.72,+2.72
filling 3  42     24.404               P1           -133475.79589  2.688     Fe +3.36,+3.67,+3.67,+3.67,+3.34 Co +2.72,+2.72,+2.72,+2.72,+2.72

The same in HSE06+D4, polymorph F3
state      E (eV)         gap (eV)  moments (μB)
filling 2  -133198.92901  2.897     O +0.05,+0.12,+0.03 Fe +3.35,+3.64,+3.64,+3.64,+3.33 Co +2.69,+2.69,+2.68,+2.68,+2.68 Br |m| 0.00 to 0.11
filling 3  -133198.85322  2.702     O +0.05,+0.12,+0.03 Fe +3.35,+3.64,+3.64,+3.64,+3.33 Co +2.69,+2.69,+2.69,+2.69,+2.69 Br |m| 0.00 to 0.11

The primitive cell to which the supercells and wavevectors below refer, and its spins, polymorph F3
a =   3.2169  -5.6485  -0.0045  (Å; length 6.500)
b =  -6.4897  -0.0113  -0.0040  (Å; length 6.490)
c =   1.9119   1.7756 -27.9639  (Å; length 28.085)
element  fractional position   moment (μB)
Fe       0.6895 0.8114 0.9774  +3.37
Fe       0.6501 0.9202 0.2780  +3.67
Fe       0.3157 0.2536 0.2779  +3.67
Fe       0.0539 0.6875 0.5028  +3.67
Fe       0.3097 0.5019 0.0483  +3.34
Co       0.9820 0.5866 0.2779  +2.73
Co       0.3871 0.3542 0.5027  +2.72
Co       0.4587 0.1239 0.7263  +2.72
Co       0.7918 0.7907 0.7264  +2.72
Co       0.1254 0.4576 0.7264  +2.72

Collinear spin orders in r²SCAN+U, polymorph F3: the lowest 14 of 36, each against parallel spins in its own supercell (rows of the matrix on the primitive cell)
supercell    spins                 above parallel (meV a primitive cell)  gap (eV)
100/010/001  uddudduddd            -40.476                                2.94
100/010/001  uuudduduuu            -40.451                                2.94
101/011/002  udduuduuuudddudduuuu  -39.436                                2.94
100/010/001  uuuuduuddd            -39.052                                2.94
100/010/001  uuuddudddd            -38.933                                2.94
100/011/002  udduududddduuuduuddd  -37.355                                3.02
200/010/001  dudduuddududuudduudu  -35.203                                3.08
101/011/002  uuuduudududddudududu  -29.926                                2.95
101/011/002  dududdddddudududdddd  -29.635                                2.82
100/010/001  uduuddduuu            -29.389                                2.95
100/010/001  uudududddd            -29.230                                2.95
100/010/001  uuuudduuuu            -28.941                                3.04
100/010/001  uudududuuu            -28.784                                2.96
100/010/001  udddduuuuu            -26.929                                3.04

The order that is called the lowest from here on, polymorph F3
uddudduddd in 100/010/001

Heisenberg fit, E = −Σ J s·s′ over pairs of unit spins within 7.75 Å, polymorph F3: 36 orders, rms energy 24.440 meV, rms miss of an order that is left out 2.043 meV
pair   distance (Å)  pairs a cell  J (meV)         error (meV)
Co–Co  3.74–3.77     9             0.699           0.068
Co–Co  6.49–6.63     18            0.030           0.054
Co–Co  7.32–7.49     6             -0.124          0.089
Co–Co  7.53–7.61     9             -0.243          0.064
Co–Fe  3.74–3.78     9             0.858           0.059
Co–Fe  6.29–6.29     2             -0.208          0.148
Co–Fe  6.61–6.63     3             0.118           0.117
Co–Fe  6.90–7.09     2             -0.001          0.144
Co–Fe  7.31–7.49     6             -0.122          0.084
Co–Fe  7.52–7.61     11            -0.256          0.066
Fe–Fe  3.15–3.15     1             -17.548         0.351
Fe–Fe  3.75–3.76     3             0.426           0.122
Fe–Fe  4.58–4.58     1             -0.162          0.406
Fe–Fe  5.70–5.70     1             0.107           0.330
Fe–Fe  6.33–6.50     11            -0.076          0.048
Fe–Fe  6.54–6.71     6             -0.019          0.089
Fe–Fe  6.76–6.76     1             -0.129          0.211
Fe–Fe  7.31–7.48     7             -0.012          0.060
Fe–Fe  7.53–7.54     2             not determined

Our DFT code, HSE06, polymorph F3, the lowest order, run in supercell 100/010/001
Crystal: 42 atoms, lattice volume = 1026.211 Å³
Magnetization: -13.0000 μB (199.0000 up, 212.0000 down)
Absolute magnetization: 35.2272 μB (∫|ρ↑−ρ↓|, with the PAW one-centre terms)
E sigma→0 (E₀):  -133188.690399 eV

Our DFT code, HSE06, polymorph F3, a rival (uuudduduuu in 100/010/001), run in supercell 100/010/001
Crystal: 42 atoms, lattice volume = 1026.211 Å³
Magnetization: 13.0000 μB (212.0000 up, 199.0000 down)
Absolute magnetization: 35.2234 μB (∫|ρ↑−ρ↓|, with the PAW one-centre terms)
E sigma→0 (E₀):  -133188.690469 eV

That rival above the lowest order, polymorph F3. It is the closest among the orders that fit one supercell with the lowest, kept their moments before the hybrid and differ from it in the fitted pairs' alignments. The hybrid's difference is rounded to a hundredth of a meV
functional  meV a primitive cell
r²SCAN+U    0.024
HSE06       -0.070

Classical Monte Carlo on the fitted couplings, without anisotropy, polymorph F3. Those that aren't determined keep the damped fit's own values. The order parameter m is the root of the spins' share in their strongest wavevector, and the other columns are the largest cell's. χ is from the net moment's mean square with nothing subtracted, so in a cell with a net moment it grows with the cell
T (K)  m, 720 spins  m, 1280 spins  m, 2880 spins  C (k_B a spin)  χ (μB/T a spin)  net moment / saturation  wavevector
1.78   0.813         0.799          0.789          0.99            1.45             0.018                    0 0 0.5
2.21   0.785         0.773          0.751          1.11            1.6              0.022                    0 0 0.5
2.93   0.737         0.724          0.698          1.11            1.66             0.025                    0 0 0.5
3.88   0.662         0.643          0.612          1.23            2.13             0.032                    0 0 0.5
5      0.571         0.532          0.499          1.12            1.91             0.036                    0 0 0.5
6.37   0.391         0.326          0.244          1.33            3.03             0.051                    0 0 0.5
8.46   0.253         0.204          0.148          1.08            0.738            0.029                    0.083 0.083 0.5
10.5   0.228         0.179          0.125          0.71            0.415            0.024                    0.083 0.083 0.5
13.9   0.212         0.163          0.112          0.45            0.22             0.020                    0 0.083 0

Peaks in that Monte Carlo, polymorph F3
spins  peak of m's variance (K)  maximum of smoothed C (K)  its height (k_B a spin)
720    5.99                      6.37                       1.32
1280   6.02                      5.94                       1.44
2880   5.78                      6.37                       1.30
peak of m's variance for 8 sets of couplings drawn from the fit's errors, each cooled through half as many temperatures, 720 spins (K): 6.59, 5.04, 3.42, 6.44, 5.46, 3.8, 2.76, 5.95
their standard deviation (K): 1.45
m at the lowest temperature (1.44 K), from the smallest cell to the largest: 0.832, 0.826, 0.805
the largest cell's strongest wavevector at the 22 temperatures below the peak: 0 0 0.5 at 22
its highest m there: 0.805

The lowest order after its own relaxation in r²SCAN+U+D4, polymorph F3
state         atoms  volume (Å³ an atom)  space group  E (eV)         gap (eV)  moments (μB)
lowest order  42     24.429               P1           -133475.91115  2.949     Fe +3.35,-3.67,-3.67,+3.67,-3.32 Co -2.73,+2.72,-2.72,-2.72,-2.72



Our DFT code, the lowest of the runs with spin–orbit coupling, polymorph F3. Fully relativistic potentials give this energy a zero of its own.
  R²SCAN+U gives a shell that isn't half full too little orbital moment, in an f shell by several times, so its orbital and total
  moments here are unreliable
Magnetization: |M| = 12.9898 μB,  M = (+0.0003, -9.1857, -9.1846) μB
E sigma→0 (E₀):  -133364.883528 eV
--- Hubbard shell moments (per corrected site; Tr N in electrons; μ in μ_B) ---
  shell 0 (Fe): Tr N=6.2409  μ_S=(-0.0002, +2.6246, +2.6242)  μ_L=(-0.0101, +0.0435, +0.0261)  μ=(-0.0103, +2.6681, +2.6503)
  shell 1 (Fe): Tr N=6.2574  μ_S=(-0.0001, -2.6344, -2.6345)  μ_L=(-0.0069, -0.0332, -0.0411)  μ=(-0.0071, -2.6675, -2.6756)
  shell 2 (Fe): Tr N=6.2569  μ_S=(+0.0002, -2.6346, -2.6347)  μ_L=(+0.0107, -0.0411, -0.0482)  μ=(+0.0109, -2.6757, -2.6830)
  shell 3 (Fe): Tr N=6.2566  μ_S=(+0.0001, +2.6340, +2.6341)  μ_L=(+0.0064, +0.0330, +0.0409)  μ=(+0.0065, +2.6670, +2.6750)
  shell 4 (Fe): Tr N=6.2573  μ_S=(+0.0002, -2.6182, -2.6187)  μ_L=(+0.0045, -0.0211, -0.0411)  μ=(+0.0046, -2.6393, -2.6598)
  (the other shells' lines are left out)

Our DFT code, high-frequency dielectric tensor by linear response in HSE06, polymorph F3, and the hybrid's share of exact exchange
  3.886   -0.007    0.002
 -0.007    3.836    0.018
  0.002    0.018    3.288
3 / trace = 3 / 11.010 = 0.272
Our DFT code warned that the k-mesh looks too coarse for this response.

On the structure relaxed in r2SCAN+EpsX+D4, polymorph F3 (42 atoms, P1, 23.958 Å³ an atom). The gaps are between the points of a coarse k-mesh, and so are upper limits
method and order                E (eV)         gap (eV)  net moment (μB)  moments (μB)
r2SCAN+EpsX+D4, lowest order    -133448.54019  4.596     -13.0            Fe +3.37,-3.68,-3.68,+3.68,-3.34 Co -2.73,+2.73,-2.73,-2.73,-2.73
r2SCAN+EpsX+D4, parallel spins  -133448.49281  4.592     35.0             O +0.05,+0.12,+0.03 Fe +3.38,+3.68,+3.68,+3.68,+3.35 Co +2.74,+2.73,+2.73,+2.73,+2.73
HSE06+D4, lowest order          -133198.17018  2.453     -11.0            Fe +3.31,-3.63,-3.63,+3.63,-3.28 Co -0.89,+2.68,-2.67,-2.67,-2.67 Br |m| 0.00 to 0.11
runs in which some moments turned over or changed size, to under a third, and which so ended in another state than they started in: the third row
runs in which an ion fell to a lower spin than it had in that relaxation, so that their energies don't compare spin orders: the third row

The lowest order's own cell after that relaxation, and its moments over 0.3 μB, polymorph F3
a =   3.1985  -5.6152  -0.0015  (Å; length 6.462)
b =  -6.4539  -0.0119  -0.0051  (Å; length 6.454)
c =   1.8964   1.7771 -27.7340  (Å; length 27.855)
element  fractional position   moment (μB)
Fe       0.6865 0.8083 0.9781  +3.37
Fe       0.6502 0.9205 0.2784  -3.68
Fe       0.3159 0.2538 0.2784  -3.68
Fe       0.0536 0.6877 0.5025  +3.68
Fe       0.3119 0.5041 0.0479  -3.34
Co       0.9824 0.5867 0.2784  -2.73
Co       0.3869 0.3546 0.5024  +2.73
Co       0.4588 0.1243 0.7261  -2.73
Co       0.7920 0.7913 0.7262  -2.73
Co       0.1253 0.4578 0.7261  -2.73

Starting structure, polymorph S470, as r²SCAN+rVV10 relaxed it
atoms  volume (Å³ an atom)
42     24.179

Our DFT code, linear response in r²SCAN+U, polymorph S470, in a first state, with U in = Co 4.0 eV, Fe 4.0 eV, cell repeated 2×1×1
Crystal: 84 atoms, lattice volume = 2031.067 Å³
Fe (atom 3 and its equivalents): n₀ = 6.2553, χ₀ = -0.0789 eV⁻¹, χ = -0.0616 eV⁻¹, U = 3.564 eV
Fe (atom 4 and its equivalents): n₀ = 6.2573, χ₀ = -0.0795 eV⁻¹, χ = -0.0618 eV⁻¹, U = 3.585 eV
Fe (atom 5 and its equivalents): n₀ = 6.2551, χ₀ = -0.0792 eV⁻¹, χ = -0.0617 eV⁻¹, U = 3.576 eV
Fe (atom 6 and its equivalents): n₀ = 6.2372, χ₀ = -0.0718 eV⁻¹, χ = -0.0555 eV⁻¹, U = 4.085 eV
Fe (atom 7 and its equivalents): n₀ = 6.2575, χ₀ = -0.0793 eV⁻¹, χ = -0.0617 eV⁻¹, U = 3.578 eV
Co (atom 8 and its equivalents): n₀ = 7.2710, χ₀ = -0.0931 eV⁻¹, χ = -0.0679 eV⁻¹, U = 3.984 eV
Co (atom 9 and its equivalents): n₀ = 7.2702, χ₀ = -0.0928 eV⁻¹, χ = -0.0678 eV⁻¹, U = 3.977 eV
Co (atom 10 and its equivalents): n₀ = 7.2714, χ₀ = -0.0932 eV⁻¹, χ = -0.0679 eV⁻¹, U = 3.985 eV
(the other sites' lines are left out, though they count in each element's mean)
